# Searches of neighbouring compositions: KRbTa3AuO9

DFT here is VASP in r²SCAN+rVV10. “The potential” is a learned interatomic potential.

KRb2Ta4AuO12, as DFT relaxed it:
P-1; a 6.522, b 10.096, c 10.188, α 103.4, β 97.9, γ 91.2
K 2i 0.153 0.310 0.552
Rb 2i 0.243 0.903 0.384
Rb 2i 0.507 0.298 0.909
Ta 2i 0.250 0.475 0.290
Ta 2i 0.306 0.651 0.675
Ta 2i 0.237 0.969 0.773
Ta 2i 0.298 0.145 0.156
Au 2i 0.981 0.649 0.055
O 2i 0.384 0.787 0.847
O 2i 0.164 0.625 0.221
O 2i 0.286 0.560 0.479
O 2i 0.948 0.915 0.793
O 2i 0.456 0.006 0.217
O 2i 0.788 0.186 0.388
O 2i 0.372 0.294 0.334
O 2i 0.190 0.102 0.680
O 2i 0.266 0.071 0.966
O 2i 0.959 0.414 0.308
O 2i 0.456 0.499 0.730
O 2i 0.791 0.673 0.891
K has 8 O at 2.72–3.19 Å; Rb has 5 or 7 O at 2.70–3.16 Å; Ta has 6 O at 1.81–2.33 Å; Au has 2 O at 2.00 Å.

The relaxation of KRb2Ta4AuO12 on the coarser k-mesh, printed by the script:
step   energy/eV  volume/Å³  force/(eV/Å)  pressure/GPa  cycles
   1  -831.27873     643.52        0.3018         0.797      11
   2   -831.2396    655.699        0.3002        -0.525      22
   3  -831.29812    645.333        0.0266        -0.065      23

VASP's OSZICAR for KRb2Ta4AuO12, on the final 4×3×3 k-mesh:
       N       E                     dE             d eps       ncg     rms          rms(c)
DAV:   1    -0.832117851262E+03   -0.83212E+03   -0.15474E+01 12784   0.189E+01    0.122E+02
DAV:   2    -0.831404171124E+03    0.71368E+00   -0.31657E+00 15200   0.124E+01    0.773E+01
DAV:   3    -0.831405820598E+03   -0.16495E-02   -0.13571E+00 15232   0.677E+00    0.819E+00
DAV:   4    -0.831346417011E+03    0.59404E-01   -0.30513E-01 14944   0.379E+00    0.501E+00
DAV:   5    -0.831343772901E+03    0.26441E-02   -0.23901E-01 16264   0.234E+00    0.233E+00
DAV:   6    -0.831339949289E+03    0.38236E-02   -0.38602E-02 15832   0.128E+00    0.181E+00
DAV:   7    -0.831340635351E+03   -0.68606E-03   -0.14698E-02 15944   0.438E-01    0.927E-01
DAV:   8    -0.831340729917E+03   -0.94566E-04   -0.27727E-03 16416   0.269E-01    0.606E-01
DAV:   9    -0.831340806009E+03   -0.76092E-04   -0.74495E-04 16384   0.109E-01    0.667E-01
DAV:  10    -0.831340854727E+03   -0.48718E-04   -0.28539E-04 15776   0.846E-02    0.103E+00
DAV:  11    -0.831340833589E+03    0.21138E-04   -0.31637E-04 15368   0.115E-01    0.149E-01
DAV:  12    -0.831340835420E+03   -0.18314E-05   -0.21127E-04 13792   0.685E-02    0.455E-01
DAV:  13    -0.831340827547E+03    0.78732E-05   -0.21608E-05  7320   0.372E-02
   1 F= -.83134083E+03 E0= -.83134083E+03  d E =-.216977E-85

K2RbTa4AuO12, as DFT relaxed it:
P-1; a 8.336, b 9.405, c 9.886, α 63.5, β 65.4, γ 89.6
K 2i 0.673 0.302 0.723
K 2i 0.478 0.269 0.492
Rb 2i 0.892 0.195 0.285
Ta 2i 0.183 0.002 0.018
Ta 2i 0.582 0.851 0.802
Ta 2i 0.887 0.651 0.202
Ta 2i 0.699 0.498 0.984
Au 2i 0.106 0.249 0.499
O 2i 0.504 0.391 0.955
O 2i 0.961 0.113 0.038
O 2i 0.761 0.936 0.845
O 2i 0.104 0.560 0.156
O 2i 0.830 0.584 0.060
O 2i 0.385 0.907 0.956
O 2i 0.735 0.493 0.413
O 2i 0.624 0.020 0.602
O 2i 0.604 0.293 0.189
O 2i 0.293 0.204 0.810
O 2i 0.990 0.208 0.742
O 2i 0.241 0.291 0.255
K has 5 O at 2.58–3.07 Å; Rb has 6 O at 2.67–3.13 Å; Ta has 6 O at 1.79–2.28 Å; Au has 2 O at 2.03 Å.

The relaxation of K2RbTa4AuO12 on the coarser k-mesh, printed by the script:
step   energy/eV  volume/Å³  force/(eV/Å)  pressure/GPa  cycles
   1  -816.04797    615.626         0.313         0.669      13
   2  -816.06803    615.669        0.0216        -0.021      27

VASP's OSZICAR for K2RbTa4AuO12, on the final 3×3×3 k-mesh:
       N       E                     dE             d eps       ncg     rms          rms(c)
DAV:   1    -0.816501205976E+03   -0.81650E+03   -0.14177E+01  9184   0.158E+01    0.134E+02
DAV:   2    -0.816073050252E+03    0.42816E+00   -0.18906E+00 10888   0.813E+00    0.776E+01
DAV:   3    -0.816087858306E+03   -0.14808E-01   -0.48322E-01 11440   0.410E+00    0.822E+00
DAV:   4    -0.816070023688E+03    0.17835E-01   -0.92534E-02 11696   0.182E+00    0.583E+00
DAV:   5    -0.816068193537E+03    0.18302E-02   -0.32418E-02 11976   0.750E-01    0.435E+00
DAV:   6    -0.816067928410E+03    0.26513E-03   -0.71843E-03 11776   0.410E-01    0.831E-01
DAV:   7    -0.816067915833E+03    0.12577E-04   -0.42028E-03 12096   0.352E-01    0.109E+00
DAV:   8    -0.816067956398E+03   -0.40564E-04   -0.90631E-04 11416   0.136E-01    0.587E-01
DAV:   9    -0.816067913346E+03    0.43051E-04   -0.64780E-04 11976   0.153E-01    0.303E-01
DAV:  10    -0.816067912370E+03    0.97584E-06   -0.15669E-04  9160   0.685E-02    0.480E-02
DAV:  11    -0.816067906026E+03    0.63442E-05   -0.32039E-05  6288   0.421E-02
   1 F= -.81606791E+03 E0= -.81606791E+03  d E =-.164396E-38

KRbTa4Au2O12, as DFT relaxed it:
C2; a 9.650, b 8.680, c 7.453, α 90.0, β 90.7, γ 90.0
K 2a 0.500 0.216 0.000
Rb 2a 0.500 0.785 0.000
Ta 2b 0.500 0.704 0.500
Ta 2b 0.500 0.293 0.500
Ta 4c 0.754 0.998 0.300
Au 4c 0.786 0.000 0.811
O 4c 0.129 0.997 0.435
O 4c 0.621 0.155 0.388
O 4c 0.380 0.841 0.615
O 4c 0.293 0.004 0.942
O 4c 0.607 0.660 0.715
O 4c 0.394 0.337 0.281
K has 4 O at 2.57–2.74 Å; Rb has 6 O at 2.61–3.12 Å; Ta has 6 O at 1.86–2.26 Å; Au has 2 O at 2.00–2.02 Å.

The relaxation of KRbTa4Au2O12 on the coarser k-mesh, printed by the script:
step   energy/eV  volume/Å³  force/(eV/Å)  pressure/GPa  cycles
   1  -445.61992    311.273        0.2468         0.859      10
   2  -445.62801    312.087        0.0128          0.02      16

VASP's OSZICAR for KRbTa4Au2O12, on the final 4×4×3 k-mesh:
       N       E                     dE             d eps       ncg     rms          rms(c)
DAV:   1    -0.445819479654E+03   -0.44582E+03   -0.77523E+00  6456   0.284E+01    0.912E+01
DAV:   2    -0.445627750228E+03    0.19173E+00   -0.96449E-01  7496   0.109E+01    0.585E+01
DAV:   3    -0.445640867106E+03   -0.13117E-01   -0.36816E-01  7128   0.557E+00    0.466E+00
DAV:   4    -0.445627853112E+03    0.13014E-01   -0.51471E-02  7568   0.275E+00    0.205E+00
DAV:   5    -0.445627347308E+03    0.50580E-03   -0.29021E-02  7704   0.148E+00    0.384E-01
DAV:   6    -0.445627342034E+03    0.52735E-05   -0.36634E-03  7744   0.547E-01    0.209E-01
DAV:   7    -0.445627395328E+03   -0.53294E-04   -0.64735E-04  7832   0.186E-01    0.309E-01
DAV:   8    -0.445627423622E+03   -0.28294E-04   -0.19470E-04  7840   0.905E-02    0.178E-01
DAV:   9    -0.445627413793E+03    0.98289E-05   -0.79580E-05  7288   0.776E-02    0.366E-02
DAV:  10    -0.445627414732E+03   -0.93910E-06   -0.15334E-05  4584   0.287E-02
   1 F= -.44562741E+03 E0= -.44562741E+03  d E =-.319838E-22

The lowest states of the two searches for KRb2Ta5Au2O15, in the potential:
group  atoms  Å³/atom  meV/atom
P1        50    16.09       0.0
P1        50    16.14       0.1
P1        50    16.00       0.3
P1        50    16.00       1.0
P1        50    16.00       1.1
P1        50    16.01       2.4
P1        50    16.11       3.0
P1        50    16.11       3.7
P1        50    15.98       3.9
P1        50    15.98       4.1
P1        50    16.09       7.0
P1        50    16.06      11.2

The lowest of them:
P1; a 9.362, b 9.488, c 10.098, α 85.8, β 64.0, γ 87.8
K 0.339 0.069 0.095
K 0.710 0.904 0.874
Rb 0.829 0.328 0.373
Rb 0.992 0.067 0.036
Rb 0.137 0.492 0.530
Rb 0.452 0.300 0.260
Ta 0.990 0.898 0.405
Ta 0.258 0.713 0.194
Ta 0.584 0.686 0.207
Ta 0.850 0.498 0.999
Ta 0.184 0.492 0.012
Ta 0.459 0.302 0.791
Ta 0.788 0.290 0.811
Ta 0.052 0.101 0.594
Ta 0.380 0.094 0.616
Ta 0.656 0.903 0.395
Au 0.724 0.603 0.607
Au 0.117 0.791 0.798
Au 0.429 0.795 0.803
Au 0.415 0.600 0.603
O 0.121 0.067 0.386
O 0.448 0.821 0.139
O 0.126 0.873 0.185
O 0.125 0.741 0.405
O 0.130 0.539 0.208
O 0.797 0.774 0.464
O 0.711 0.858 0.197
O 0.044 0.620 0.941
O 0.720 0.660 0.996
O 0.707 0.520 0.216
O 0.728 0.324 0.017
O 0.393 0.580 0.260
O 0.324 0.665 0.983
O 0.650 0.423 0.739
O 0.324 0.467 0.786
O 0.322 0.336 0.007
O 0.320 0.137 0.820
O 0.999 0.380 0.060
O 0.912 0.459 0.796
O 0.242 0.212 0.554
O 0.927 0.266 0.592
O 0.912 0.124 0.812
O 0.924 0.937 0.609
O 0.595 0.182 0.858
O 0.519 0.257 0.590
O 0.841 0.016 0.347
O 0.518 0.060 0.403
O 0.517 0.928 0.621
O 0.519 0.729 0.420
O 0.190 0.970 0.667
K has 5 or 6 O at 2.55–2.89 Å; Rb has 5 or 6 O at 2.60–3.26 Å; Ta has 6 O at 1.90–2.11 Å; Au has 2 O at 2.00–2.03 Å.

The lowest states of the two searches for K2RbTa5Au2O15, in the potential:
group  atoms  Å³/atom  meV/atom
P1        50    15.84       0.0
P1        50    15.85       0.5
P1        50    15.90       0.7
P1        50    15.83       1.4
P-1       50    15.89       2.3
P-1       50    15.91       3.2
P1        50    15.95       3.8
P1        50    15.85       4.1
P1        50    15.96       5.3
P1        50    15.99       5.8
P1        50    15.87       5.8
P1        50    16.01       6.2

The lowest of them:
P1; a 9.333, b 9.513, c 9.923, α 85.0, β 64.5, γ 87.2
K 0.302 0.823 0.374
K 0.822 0.563 0.090
K 0.479 0.572 0.032
K 0.613 0.991 0.529
Rb 0.924 0.798 0.248
Rb 0.191 0.407 0.880
Ta 0.061 0.179 0.216
Ta 0.138 0.407 0.390
Ta 0.663 0.988 0.018
Ta 0.736 0.209 0.199
Ta 0.274 0.795 0.808
Ta 0.331 0.997 0.002
Ta 0.863 0.596 0.614
Ta 0.942 0.804 0.790
Ta 0.472 0.401 0.401
Ta 0.537 0.607 0.587
Au 0.598 0.293 0.800
Au 0.910 0.294 0.804
Au 0.889 0.102 0.606
Au 0.206 0.106 0.604
O 0.192 0.019 0.224
O 0.999 0.563 0.398
O 0.004 0.757 0.587
O 0.212 0.824 0.018
O 0.870 0.076 0.272
O 0.323 0.520 0.338
O 0.806 0.834 0.010
O 0.607 0.372 0.182
O 0.606 0.569 0.377
O 0.802 0.640 0.821
O 0.480 0.876 0.067
O 0.924 0.316 0.145
O 0.402 0.632 0.810
O 0.191 0.150 0.000
O 0.191 0.354 0.193
O 0.408 0.444 0.606
O 0.080 0.686 0.859
O 0.523 0.119 0.945
O 0.000 0.431 0.621
O 0.799 0.965 0.788
O 0.802 0.161 0.987
O 0.996 0.235 0.424
O 0.674 0.473 0.665
O 0.131 0.927 0.737
O 0.600 0.240 0.411
O 0.409 0.771 0.585
O 0.398 0.960 0.793
O 0.611 0.034 0.216
O 0.279 0.279 0.462
O 0.725 0.717 0.549
K has 5 or 6 O at 2.52–2.94 Å; Rb has 5 or 6 O at 2.60–3.10 Å; Ta has 6 O at 1.90–2.12 Å; Au has 2 O at 2.00–2.03 Å.

The lowest states of the two searches for K2Rb2Ta5AuO15, in the potential:
group  atoms  Å³/atom  meV/atom
P1        50    15.91       0.0
P1        50    15.78       0.0
P1        50    15.91       0.9
P1        50    15.90       1.4
P1        50    15.87       1.8
P1        50    15.79       2.0
P1        50    15.63       7.3
P1        50    15.61       7.5
P1        50    15.62       7.6
P1        50    15.61       7.8
P1        50    15.62       8.1
P1        50    15.62       8.1

The lowest of them:
P1; a 9.318, b 9.460, c 9.745, α 82.4, β 70.3, γ 81.0
K 0.292 0.763 0.311
K 0.907 0.868 0.346
K 0.497 0.333 0.869
K 0.132 0.461 0.916
Rb 0.843 0.610 0.187
Rb 0.563 0.585 0.020
Rb 0.048 0.212 0.780
Rb 0.758 0.152 0.606
Ta 0.145 0.412 0.388
Ta 0.077 0.191 0.198
Ta 0.745 0.204 0.185
Ta 0.672 0.989 0.011
Ta 0.344 0.004 0.988
Ta 0.273 0.796 0.809
Ta 0.933 0.804 0.791
Ta 0.873 0.582 0.613
Ta 0.545 0.605 0.587
Ta 0.469 0.389 0.415
Au 0.501 0.997 0.495
Au 0.162 0.021 0.510
O 0.867 0.799 0.628
O 0.345 0.792 0.974
O 0.157 0.992 0.172
O 0.059 0.607 0.425
O 0.347 0.460 0.274
O 0.876 0.144 0.318
O 0.476 0.600 0.423
O 0.943 0.585 0.777
O 0.752 0.787 0.971
O 0.657 0.397 0.234
O 0.945 0.259 0.068
O 0.471 0.938 0.124
O 0.078 0.401 0.222
O 0.544 0.392 0.578
O 0.364 0.598 0.772
O 0.257 0.207 0.014
O 0.545 0.056 0.873
O 0.073 0.742 0.917
O 0.670 0.204 0.023
O 0.156 0.191 0.366
O 0.954 0.387 0.566
O 0.860 0.002 0.828
O 0.144 0.856 0.665
O 0.670 0.538 0.727
O 0.269 0.003 0.825
O 0.752 0.991 0.169
O 0.554 0.183 0.375
O 0.459 0.811 0.619
O 0.746 0.651 0.474
O 0.266 0.346 0.528
K has 5 or 6 O at 2.55–2.88 Å; Rb has 5 O at 2.65–3.04 Å; Ta has 6 O at 1.90–2.11 Å; Au has 2 O at 2.00–2.01 Å.

The lowest states of the two searches for KRbTa4Au2O12, in the potential:
group  atoms  Å³/atom  meV/atom
C2        20    15.56       0.0
C2        20    15.56       0.0
P-1       40    15.53      10.1
P1        40    15.49      12.1
P1        40    15.47      12.7
P1        40    15.56      12.7
P1        40    15.51      14.0
P1        40    15.58      15.2
P1        40    15.47      17.0
P-1       40    15.44      17.2
P1        20    15.94      17.6
P1        40    15.57      17.9

The lowest of them:
C2; a 9.650, b 8.663, c 7.447, α 90.0, β 90.3, γ 90.0
K 2a 0.500 0.214 0.000
Rb 2a 0.500 0.787 0.000
Ta 2b 0.500 0.704 0.500
Ta 2b 0.500 0.293 0.500
Ta 4c 0.756 0.998 0.301
Au 4c 0.787 0.000 0.811
O 4c 0.129 0.997 0.435
O 4c 0.621 0.155 0.388
O 4c 0.380 0.841 0.615
O 4c 0.291 0.004 0.940
O 4c 0.606 0.660 0.715
O 4c 0.395 0.337 0.282
K has 4 O at 2.56–2.75 Å; Rb has 6 O at 2.60–3.12 Å; Ta has 6 O at 1.85–2.26 Å; Au has 2 O at 2.00–2.01 Å.

The lowest states of the two searches for KRb2Ta4AuO12, in the potential:
group  atoms  Å³/atom  meV/atom
P-1       40    16.09       0.0
P-1       40    16.09       0.0
P1        40    16.09       0.6
P1        40    16.09       0.6
P-1       40    16.08       0.9
P1        40    16.11       1.4
P1        40    16.12       1.5
P1        40    16.12       1.5
P1        40    16.10       1.6
P-1       40    15.76       2.5
P1        40    15.79       3.6
P1        40    15.79       3.7

The lowest of them:
P-1; a 6.512, b 10.090, c 10.176, α 103.3, β 98.0, γ 91.1
K 2i 0.156 0.309 0.552
Rb 2i 0.241 0.901 0.383
Rb 2i 0.509 0.296 0.909
Ta 2i 0.251 0.475 0.290
Ta 2i 0.305 0.652 0.675
Ta 2i 0.239 0.969 0.773
Ta 2i 0.296 0.146 0.155
Au 2i 0.980 0.649 0.056
O 2i 0.384 0.787 0.847
O 2i 0.164 0.624 0.220
O 2i 0.284 0.560 0.479
O 2i 0.950 0.914 0.796
O 2i 0.454 0.007 0.218
O 2i 0.789 0.186 0.388
O 2i 0.372 0.294 0.334
O 2i 0.189 0.101 0.682
O 2i 0.268 0.072 0.966
O 2i 0.959 0.413 0.307
O 2i 0.455 0.498 0.729
O 2i 0.790 0.672 0.892
K has 8 O at 2.73–3.18 Å; Rb has 5 or 7 O at 2.69–3.16 Å; Ta has 6 O at 1.80–2.30 Å; Au has 2 O at 1.99 Å.

The lowest states of the two searches for K2RbTa4AuO12, in the potential:
group  atoms  Å³/atom  meV/atom
P-1       40    15.39       0.0
P-1       40    15.39       0.0
C2        40    15.41       0.5
Cc        40    15.41       0.8
P-1       40    15.52       1.6
P-1       40    15.59       2.0
P1        40    15.41       2.5
P1        40    15.41       2.5
P1        40    15.41       3.1
P-1       40    15.61       4.9
P21       40    15.61       5.0
Pm        40    15.61       5.2

The lowest of them:
P-1; a 8.338, b 9.426, c 9.879, α 63.4, β 65.4, γ 89.6
K 2i 0.671 0.303 0.725
K 2i 0.479 0.266 0.493
Rb 2i 0.892 0.195 0.283
Ta 2i 0.184 0.002 0.018
Ta 2i 0.582 0.849 0.802
Ta 2i 0.888 0.652 0.202
Ta 2i 0.700 0.499 0.985
Au 2i 0.105 0.249 0.499
O 2i 0.504 0.391 0.955
O 2i 0.962 0.113 0.038
O 2i 0.758 0.937 0.847
O 2i 0.103 0.560 0.154
O 2i 0.828 0.586 0.059
O 2i 0.383 0.906 0.954
O 2i 0.736 0.493 0.412
O 2i 0.626 0.017 0.601
O 2i 0.604 0.295 0.190
O 2i 0.293 0.203 0.809
O 2i 0.989 0.210 0.741
O 2i 0.240 0.290 0.256
K has 5 O at 2.59–3.12 Å; Rb has 6 O at 2.67–3.15 Å; Ta has 6 O at 1.78–2.26 Å; Au has 2 O at 2.02 Å.
